# Thermal expansion and heat capacity: Zn5SbSe4SCl3, polymorph S318

The nominal charges in Zn5SbSe4SCl3 are Zn +2, Sb +3, Se -2, S -2 and Cl -1.

Thermal expansion and heat capacity of polymorph S318, from harmonic phonons in the learned potential
| At 300 K | Value | Error bar | The bar covers |
| --- | --- | --- | --- |
| Volume expansion, first order (10⁻⁶/K) | 31.2 | ±1.0 | supercell, mesh and strain; the two theories |
| Volume expansion, quasi-harmonic over volume (10⁻⁶/K) | 30.4 | ±1.2 | the two theories; the fit's range |
| Grüneisen parameter, αBV/Cv | 0.45 | ±0.01 | supercell, mesh and strain; the two theories |
| Cp (J/(K mol of atoms)) | 23.52 | ±0.01 | supercell, mesh and strain; the expansion's bar |
| Vibrational entropy (J/(K mol of atoms)) | 36.58 | ±0.01 | supercell, mesh and strain |
| Static bulk modulus (GPa) | 22.5 | ±0.1 | supercell, mesh and strain |
| Bulk modulus, quasi-harmonic over volume (GPa) | 20.8 | ±0.5 | the fit's range |
| Cp (J/(g K)) | 0.365 | ±0.001 | supercell, mesh and strain; the expansion's bar |
| Debye temperature of the hot limit, from the mean square frequency (K) | 344 | not calculated | nothing |

Linear expansion of S318 at 300 K, to first order (10⁻⁶/K)
| Run | Along a | Along b | Along c | Least principal value | Middle | Greatest |
| --- | --- | --- | --- | --- | --- | --- |
| Main | 17.3 | 7.6 | 6.2 | 5.8 | 7.6 | 17.8 |
| Repeated with other settings | 17.7 | 7.9 | 6.2 | 6.0 | 7.9 | 18.0 |

Against temperature
| T (K) | Volume expansion, first order (10⁻⁶/K) | Volume expansion, quasi-harmonic over volume (10⁻⁶/K) | Cp, first order (J/(g K)) | Bulk modulus, quasi-harmonic over volume (GPa) |
| --- | --- | --- | --- | --- |
| 100 | 20.1 | 20.1 | 0.249 | 21.5 |
| 200 | 28.7 | 28.3 | 0.338 | 21.1 |
| 300 | 31.2 | 30.4 | 0.365 | 20.8 |
| 400 | 32.2 | 31.0 | 0.375 | 20.5 |
| 600 | 32.9 | 30.9 | 0.384 | 20.0 |
| 900 | 33.3 | 29.5 | 0.390 | 19.4 |

Sources of the error bar on the first-order volume expansion of S318, added in quadrature
| Source | Arithmetic | Change (10⁻⁶/K) |
| --- | --- | --- |
| supercell, mesh and strain | 31.85 − 31.19 | 0.66 |
| the two theories | 30.42 − 31.19 | −0.77 |

Limits and warnings
No bar covers anharmonicity beyond the quasi-harmonic level or the functional's error.
For Cl in S318 43% of the rms force isn't harmonic at 600 K, so that element's motion is rough from there.
No separate long-range electric term is added to the phonons, so the splitting of longitudinal from transverse optical modes is missing at Γ and rough near it.
Values above room temperature assume that the phase survives.

Wall time and hardware
The relaxation and the phonons at rest, under strain and at each volume, with their tests, in the learned potential, for S318 (28 atoms in the cell): 39 s on one H100 and 20 CPU cores, both shared with up to five other calculations.


The route over volume fits a parabola to the phonons' free energy and entropy. On the same volumes, other polynomials give:
| T (K) | Fit | Volume expansion (10⁻⁶/K) | Bulk modulus (GPa) |
| --- | --- | --- | --- |
| 900 | Parabola, as above | 29.5 | 19.4 |
| 900 | Cubic | 25.5 | 22.5 |
| 900 | Quartic | 24.9 | 23.5 |
So these quasi-harmonic values hang on the fit's order, which no bar covers. The higher orders also follow the noise more, so they
  don't replace the parabola's.